# A shear to the peak of the stress for S3: Ba3Ta4Ga13

Its self-consistent runs, the preliminary ones and those for corrections included. Energies and band edges depend on the cutoff and k-points, and different programs and functionals share no zero
| Program | Functional | Cutoff (eV) | Cell | Å³/atom | k-points | Energy (eV) | Pressure (GPa) | Largest force (eV/Å) |
| --- | --- | --- | --- | --- | --- | --- | --- | --- |
| Our DFT code | r2scan+rvv10 | 500 | Ba6Ta8Ga26 | 21.443 | 24 | −213836.16536 | −0.001 | 0.0047 |
| Our DFT code | r2scan+rvv10 | 500 | Ba6Ta8Ga26 | 21.443 | 36 | −213836.18077 | −0.011 | 0.0274 |
| Our DFT code | r2scan+rvv10 | 500 | Ba6Ta8Ga26 | 21.443 | 42 | −213836.16223 | 0.007 | 0.0018 |
| Our DFT code | r2scan+rvv10 | 500 | Ba6Ta8Ga26 | 21.658 | 42 | −213836.13808 | −0.614 | 0.0010 |
| Our DFT code | r2scan+rvv10 | 500 | Ba6Ta8Ga26 | 21.658 | 42 | −213836.12074 | −0.738 | 0.0009 |
| Our DFT code | r2scan+rvv10 | 500 | Ba6Ta8Ga26 | 21.658 | 42 | −213836.13801 | −0.552 | 0.0013 |
| Our DFT code | r2scan+rvv10 | 500 | Ba6Ta8Ga26 | 21.443 | 42 | −213836.14825 | 0.015 | 0.0019 |
| Our DFT code | r2scan+rvv10 | 500 | Ba6Ta8Ga26 | 21.443 | 42 | −213836.15280 | 0.009 | 0.0006 |
| Our DFT code | r2scan+rvv10 | 500 | Ba6Ta8Ga26 | 21.446 | 42 | −213836.16238 | 0.001 | 0.0019 |
| Our DFT code | r2scan+rvv10 | 500 | Ba6Ta8Ga26 | 21.454 | 42 | −213835.92816 | 0.187 | 0.0010 |
| Our DFT code | r2scan+rvv10 | 500 | Ba6Ta8Ga26 | 21.520 | 42 | −213835.93080 | −0.007 | 0.0021 |
| Our DFT code | r2scan+rvv10 | 500 | Ba6Ta8Ga26 | 21.620 | 42 | −213835.23318 | 0.289 | 0.0012 |
| Our DFT code | r2scan+rvv10 | 500 | Ba6Ta8Ga26 | 21.728 | 42 | −213835.24170 | 0.006 | 0.0009 |
| Our DFT code | r2scan+rvv10 | 500 | Ba6Ta8Ga26 | 21.937 | 42 | −213835.95269 | −1.163 | 0.0075 |
| Our DFT code | r2scan+rvv10 | 500 | Ba6Ta8Ga26 | 21.505 | 42 | −213836.06094 | −0.078 | 0.0050 |
| Our DFT code | r2scan+rvv10 | 500 | Ba6Ta8Ga26 | 21.474 | 42 | −213836.06193 | 0.007 | 0.0055 |
| Our DFT code | r2scan+rvv10 | 500 | Ba6Ta8Ga26 | 21.624 | 42 | −213835.63297 | −0.034 | 0.0012 |
| Our DFT code | r2scan+rvv10 | 500 | Ba6Ta8Ga26 | 21.611 | 42 | −213835.63374 | −0.002 | 0.0017 |
| Our DFT code | r2scan+rvv10 | 500 | Ba6Ta8Ga26 | 21.832 | 42 | −213835.77980 | −0.716 | 0.0048 |
| Our DFT code | r2scan+rvv10 | 500 | Ba6Ta8Ga26 | 21.567 | 42 | −213835.82820 | −0.048 | 0.0083 |
| Our DFT code | r2scan+rvv10 | 500 | Ba6Ta8Ga26 | 21.548 | 42 | −213835.82889 | 0.005 | 0.0023 |
| Our DFT code | r2scan+rvv10 | 500 | Ba6Ta8Ga26 | 21.669 | 42 | −213835.44779 | −0.003 | 0.0012 |
| Our DFT code | r2scan+rvv10 | 500 | Ba6Ta8Ga26 | 21.787 | 42 | −213835.64341 | −0.473 | 0.0054 |
| Our DFT code | r2scan+rvv10 | 500 | Ba6Ta8Ga26 | 21.613 | 42 | −213835.66862 | −0.036 | 0.0061 |
| Our DFT code | r2scan+rvv10 | 500 | Ba6Ta8Ga26 | 21.599 | 42 | −213835.66929 | 0.018 | 0.0101 |
| Our DFT code | r2scan+rvv10 | 500 | Ba6Ta8Ga26 | 21.603 | 42 | −213835.66913 | −0.000 | 0.0076 |
